# Tests for magnetic moments: Ho2Re3H18

The nominal charges in Ho2Re3H18 are Ho +3, Re +4 and H -1.

Our DFT code, spin-polarised r²SCAN+U with U in eV of Ho 3.28 (matched to HSE06), Re 3.26, polymorph S10, seeded moments: free atoms (some lines and columns)
Crystal: 46 atoms, lattice volume = 344.956 Å³
Starting moments: Σ|m| = 34 μB on 10 of 46 sites
SCF iter   1: F=-110712.940852 eV  dr2=4.38e2  M=15.289 μB ∫|m|=18.917 μB
SCF iter   2: F=-107564.708352 eV  dr2=3.35e3  M=14.974 μB ∫|m|=16.529 μB
SCF iter  17: F=-109064.137502 eV  dr2=1.92e3  M=10.923 μB ∫|m|=11.737 μB
SCF iter  33: F=-111174.269545 eV  dr2=2.24e-8  M=-8.000 μB ∫|m|=16.389 μB
SCF converged after 33 iterations
Magnetization: -8.0000 μB (101.0000 up, 109.0000 down)
Absolute magnetization: 16.3533 μB (∫|ρ↑−ρ↓|, with the PAW one-centre terms)
E sigma→0 (E₀):  -111174.269545 eV

Our DFT code, spin-polarised r²SCAN+U with U in eV of Ho 3.28 (matched to HSE06), Re 3.26, polymorph S10, seeded moments: nominal charges (some lines and columns)
Crystal: 46 atoms, lattice volume = 344.956 Å³
Starting moments: Σ|m| = 32.3 μB on 10 of 46 sites
SCF iter   1: dr2=2.86e2  M=15.862 μB ∫|m|=19.154 μB
SCF iter   2: dr2=1.67e3  M=15.685 μB ∫|m|=18.086 μB
SCF iter  13: F=-111173.752663 eV  dr2=3.75e-1  M=16.000 μB ∫|m|=16.708 μB
SCF iter  24: F=-111174.006187 eV  dr2=1.22e-5  M=16.000 μB ∫|m|=16.406 μB
SCF converged after 24 iterations
Magnetization: 16.0000 μB (113.0000 up, 97.0000 down)
Absolute magnetization: 16.3712 μB (∫|ρ↑−ρ↓|, with the PAW one-centre terms)
E sigma→0 (E₀):  -111174.006187 eV

Our DFT code, spin-polarised r²SCAN+U with U in eV of Ho 3.28 (matched to HSE06), Re 3.26, polymorph S10, seeded moments: last state (some lines and columns)
Crystal: 46 atoms, lattice volume = 344.956 Å³
Starting moments: Σ|m| = 15.77 μB on 4 of 46 sites
SCF iter   1: dr2=4.09e1  M=16.000 μB ∫|m|=16.769 μB
SCF iter   2: dr2=1.54e1  M=16.000 μB ∫|m|=16.501 μB
SCF iter   9: dr2=3.01e-4  M=16.000 μB ∫|m|=16.354 μB
SCF iter  17: F=-111174.006194 eV  dr2=1.00e-6  M=16.000 μB ∫|m|=16.407 μB
SCF converged after 17 iterations
Magnetization: 16.0000 μB (113.0000 up, 97.0000 down)
Absolute magnetization: 16.3713 μB (∫|ρ↑−ρ↓|, with the PAW one-centre terms)
E sigma→0 (E₀):  -111174.006194 eV

Our DFT code, spin-polarised r²SCAN+U with U in eV of Ho 3.27 (matched to HSE06), Re 3.35, polymorph S27, seeded moments: free atoms (some lines and columns)
Crystal: 46 atoms, lattice volume = 335.907 Å³
Starting moments: Σ|m| = 34 μB on 10 of 46 sites
SCF iter   1: F=-110898.991564 eV  dr2=2.60e2  M=15.499 μB ∫|m|=19.014 μB
SCF iter   2: F=-108444.312179 eV  dr2=2.49e3  M=15.359 μB ∫|m|=16.741 μB
SCF iter  29: F=-111173.279974 eV  dr2=1.25e-4  M=16.000 μB ∫|m|=16.319 μB
SCF iter  57: F=-111173.350270 eV  dr2=4.19e-7  M=16.000 μB ∫|m|=16.340 μB
SCF converged after 57 iterations
Magnetization: 16.0000 μB (113.0000 up, 97.0000 down)
Absolute magnetization: 16.3045 μB (∫|ρ↑−ρ↓|, with the PAW one-centre terms)
E sigma→0 (E₀):  -111173.350270 eV

Our DFT code, spin-polarised r²SCAN+U with U in eV of Ho 3.27 (matched to HSE06), Re 3.35, polymorph S27, seeded moments: nominal charges (some lines and columns)
Crystal: 46 atoms, lattice volume = 335.907 Å³
Starting moments: Σ|m| = 32.3 μB on 10 of 46 sites
SCF iter   1: dr2=1.85e2  M=16.247 μB ∫|m|=19.395 μB
SCF iter   2: dr2=3.92e2  M=27.886 μB ∫|m|=30.083 μB
SCF iter  14: F=-111173.343936 eV  dr2=5.51e-4  M=16.000 μB ∫|m|=16.313 μB
SCF iter  26: F=-111173.394970 eV  dr2=3.88e-7  M=16.000 μB ∫|m|=16.286 μB
SCF converged after 26 iterations
Magnetization: 16.0000 μB (113.0000 up, 97.0000 down)
Absolute magnetization: 16.2498 μB (∫|ρ↑−ρ↓|, with the PAW one-centre terms)
E sigma→0 (E₀):  -111173.394970 eV

Our DFT code, spin-polarised r²SCAN+U with U in eV of Ho 3.27 (matched to HSE06), Re 3.35, polymorph S27, seeded moments: last state (some lines and columns)
Crystal: 46 atoms, lattice volume = 335.907 Å³
Starting moments: Σ|m| = 15.74 μB on 4 of 46 sites
SCF iter   1: dr2=3.97e1  M=15.749 μB ∫|m|=16.488 μB
SCF iter   2: dr2=1.49e1  M=15.751 μB ∫|m|=16.305 μB
SCF iter   9: dr2=7.60e-3  M=16.000 μB ∫|m|=16.305 μB
SCF iter  16: F=-111173.353403 eV  dr2=1.71e-6  M=16.000 μB ∫|m|=16.337 μB
SCF converged after 16 iterations
Magnetization: 16.0000 μB (113.0000 up, 97.0000 down)
Absolute magnetization: 16.3016 μB (∫|ρ↑−ρ↓|, with the PAW one-centre terms)
E sigma→0 (E₀):  -111173.353403 eV

Our DFT code, spin-polarised r²SCAN+U with U in eV of Ho 3.25 (matched to HSE06), Re 3.27, polymorph S3, seeded moments: free atoms (some lines and columns)
Crystal: 46 atoms, lattice volume = 343.446 Å³
Starting moments: Σ|m| = 34 μB on 10 of 46 sites
SCF iter   1: F=-110748.676146 eV  dr2=4.05e2  M=15.612 μB ∫|m|=19.270 μB
SCF iter   2: F=-107715.717393 eV  dr2=3.22e3  M=15.292 μB ∫|m|=16.809 μB
SCF iter  13: F=-111092.999980 eV  dr2=7.14e1  M=16.000 μB ∫|m|=17.725 μB
SCF iter  25: F=-111174.338251 eV  dr2=2.51e-7  M=16.000 μB ∫|m|=16.404 μB
SCF converged after 25 iterations
Magnetization: 16.0000 μB (113.0000 up, 97.0000 down)
Absolute magnetization: 16.3670 μB (∫|ρ↑−ρ↓|, with the PAW one-centre terms)
E sigma→0 (E₀):  -111174.338251 eV

Our DFT code, spin-polarised r²SCAN+U with U in eV of Ho 3.25 (matched to HSE06), Re 3.27, polymorph S3, seeded moments: nominal charges (some lines and columns)
Crystal: 46 atoms, lattice volume = 343.446 Å³
Starting moments: Σ|m| = 32.3 μB on 10 of 46 sites
SCF iter   1: dr2=3.17e2  M=15.726 μB ∫|m|=19.075 μB
SCF iter   2: dr2=3.00e3  M=9.913 μB ∫|m|=11.578 μB
SCF iter  11: F=-111172.330110 eV  dr2=2.17e0  M=16.000 μB ∫|m|=17.042 μB
SCF iter  20: F=-111174.338258 eV  dr2=2.78e-7  M=16.000 μB ∫|m|=16.403 μB
SCF converged after 20 iterations
Magnetization: 16.0000 μB (113.0000 up, 97.0000 down)
Absolute magnetization: 16.3666 μB (∫|ρ↑−ρ↓|, with the PAW one-centre terms)
E sigma→0 (E₀):  -111174.338258 eV

Our DFT code, spin-polarised r²SCAN+U with U in eV of Ho 3.25 (matched to HSE06), Re 3.27, polymorph S3, seeded moments: last state (some lines and columns)
Crystal: 46 atoms, lattice volume = 343.446 Å³
Starting moments: Σ|m| = 15.76 μB on 4 of 46 sites
SCF iter   1: dr2=3.97e1  M=16.000 μB ∫|m|=16.720 μB
SCF iter   2: dr2=1.51e1  M=16.000 μB ∫|m|=16.515 μB
SCF iter   9: dr2=2.69e-4  M=16.000 μB ∫|m|=16.369 μB
SCF iter  16: F=-111174.337696 eV  dr2=8.67e-7  M=16.000 μB ∫|m|=16.407 μB
SCF converged after 16 iterations
Magnetization: 16.0000 μB (113.0000 up, 97.0000 down)
Absolute magnetization: 16.3700 μB (∫|ρ↑−ρ↓|, with the PAW one-centre terms)
E sigma→0 (E₀):  -111174.337696 eV

Our DFT code, spin-polarised r²SCAN+U with U in eV of Ho 3.29 (matched to HSE06), Re 3.29, polymorph S2, seeded moments: free atoms (some lines and columns)
Crystal: 46 atoms, lattice volume = 357.692 Å³
Starting moments: Σ|m| = 34 μB on 10 of 46 sites
SCF iter   1: F=-110624.222592 eV  dr2=5.12e2  M=16.000 μB ∫|m|=20.095 μB
SCF iter   2: F=-106236.290406 eV  dr2=4.58e3  M=8.811 μB ∫|m|=10.106 μB
SCF iter  16: F=-107919.850277 eV  dr2=3.20e3  M=4.870 μB ∫|m|=5.491 μB
SCF iter  30: F=-111174.111291 eV  dr2=1.60e-7  M=8.000 μB ∫|m|=16.389 μB
SCF converged after 30 iterations
Magnetization: 8.0000 μB (109.0000 up, 101.0000 down)
Absolute magnetization: 16.3539 μB (∫|ρ↑−ρ↓|, with the PAW one-centre terms)
E sigma→0 (E₀):  -111174.111291 eV

Our DFT code, spin-polarised r²SCAN+U with U in eV of Ho 3.29 (matched to HSE06), Re 3.29, polymorph S2, seeded moments: nominal charges (some lines and columns)
Crystal: 46 atoms, lattice volume = 357.692 Å³
Starting moments: Σ|m| = 32.3 μB on 10 of 46 sites
SCF iter   1: dr2=2.12e2  M=16.496 μB ∫|m|=20.472 μB
SCF iter   2: dr2=1.63e3  M=14.000 μB ∫|m|=16.944 μB
SCF iter  13: F=-111172.384974 eV  dr2=1.37e0  M=16.000 μB ∫|m|=18.483 μB
SCF iter  24: F=-111173.857689 eV  dr2=9.56e-7  M=16.000 μB ∫|m|=16.421 μB
SCF converged after 24 iterations
Magnetization: 16.0000 μB (113.0000 up, 97.0000 down)
Absolute magnetization: 16.3866 μB (∫|ρ↑−ρ↓|, with the PAW one-centre terms)
E sigma→0 (E₀):  -111173.857689 eV

Our DFT code, spin-polarised r²SCAN+U with U in eV of Ho 3.29 (matched to HSE06), Re 3.29, polymorph S2, seeded moments: last state (some lines and columns)
Crystal: 46 atoms, lattice volume = 357.692 Å³
Starting moments: Σ|m| = 15.76 μB on 4 of 46 sites
SCF iter   1: dr2=3.12e1  M=16.000 μB ∫|m|=16.811 μB
SCF iter   2: dr2=1.36e1  M=16.000 μB ∫|m|=16.486 μB
SCF iter  10: F=-111173.854160 eV  dr2=2.74e-4  M=16.000 μB ∫|m|=16.375 μB
SCF iter  18: F=-111173.858375 eV  dr2=3.71e-7  M=16.000 μB ∫|m|=16.421 μB
SCF converged after 18 iterations
Magnetization: 16.0000 μB (113.0000 up, 97.0000 down)
Absolute magnetization: 16.3864 μB (∫|ρ↑−ρ↓|, with the PAW one-centre terms)
E sigma→0 (E₀):  -111173.858375 eV

Our DFT code, spin-polarised r²SCAN+U with U in eV of Ho 4.11, Re 3.4, polymorph S24, seeded moments: free atoms (some lines and columns)
Crystal: 46 atoms, lattice volume = 336.202 Å³
Starting moments: Σ|m| = 34 μB on 10 of 46 sites
SCF iter   1: F=-110800.286582 eV  dr2=3.52e2  M=15.643 μB ∫|m|=19.107 μB
SCF iter   2: F=-107833.061031 eV  dr2=3.10e3  M=15.361 μB ∫|m|=17.023 μB
SCF iter  10: F=-111171.040282 eV  dr2=8.03e-1  M=16.667 μB ∫|m|=17.477 μB
SCF iter  18: F=-111173.215567 eV  dr2=7.28e-7  M=16.000 μB ∫|m|=16.435 μB
SCF converged after 18 iterations
Magnetization: 16.0000 μB (113.0000 up, 97.0000 down)
Absolute magnetization: 16.3997 μB (∫|ρ↑−ρ↓|, with the PAW one-centre terms)
E sigma→0 (E₀):  -111173.215567 eV

Our DFT code, spin-polarised r²SCAN+U with U in eV of Ho 4.11, Re 3.4, polymorph S24, seeded moments: nominal charges (some lines and columns)
Crystal: 46 atoms, lattice volume = 336.202 Å³
Starting moments: Σ|m| = 32.3 μB on 10 of 46 sites
SCF iter   1: dr2=2.16e2  M=17.428 μB ∫|m|=20.340 μB
SCF iter   2: dr2=1.95e3  M=12.265 μB ∫|m|=14.864 μB
SCF iter  14: F=-111160.526484 eV  dr2=8.72e0  M=15.507 μB ∫|m|=16.566 μB
SCF iter  26: F=-111173.215576 eV  dr2=8.72e-8  M=16.000 μB ∫|m|=16.435 μB
SCF converged after 26 iterations
Magnetization: 16.0000 μB (113.0000 up, 97.0000 down)
Absolute magnetization: 16.4001 μB (∫|ρ↑−ρ↓|, with the PAW one-centre terms)
E sigma→0 (E₀):  -111173.215576 eV

Our DFT code, spin-polarised r²SCAN+U with U in eV of Ho 4.11, Re 3.4, polymorph S24, seeded moments: last state (some lines and columns)
Crystal: 46 atoms, lattice volume = 336.202 Å³
Starting moments: Σ|m| = 15.57 μB on 4 of 46 sites
SCF iter   1: dr2=3.84e1  M=15.998 μB ∫|m|=16.740 μB
SCF iter   2: dr2=1.45e1  M=15.836 μB ∫|m|=16.380 μB
SCF iter  12: F=-111173.210626 eV  dr2=2.02e-4  M=16.000 μB ∫|m|=16.416 μB
SCF iter  22: F=-111173.214238 eV  dr2=3.67e-7  M=16.000 μB ∫|m|=16.433 μB
SCF converged after 22 iterations
Magnetization: 16.0000 μB (113.0000 up, 97.0000 down)
Absolute magnetization: 16.3974 μB (∫|ρ↑−ρ↓|, with the PAW one-centre terms)
E sigma→0 (E₀):  -111173.214238 eV

Our DFT code, spin-polarised r²SCAN+U with U in eV of Ho 3.26 (matched to HSE06), Re 3.29, polymorph S4, seeded moments: free atoms (some lines and columns)
Crystal: 46 atoms, lattice volume = 342.505 Å³
Starting moments: Σ|m| = 34 μB on 10 of 46 sites
SCF iter   1: F=-110634.611348 eV  dr2=5.10e2  M=16.000 μB ∫|m|=19.686 μB
SCF iter   2: F=-107315.057703 eV  dr2=3.59e3  M=14.947 μB ∫|m|=16.368 μB
SCF iter  16: F=-109157.317646 eV  dr2=1.82e3  M=8.481 μB ∫|m|=9.185 μB
SCF iter  31: F=-111174.098557 eV  dr2=1.20e-7  M=8.000 μB ∫|m|=16.375 μB
SCF converged after 31 iterations
Magnetization: 8.0000 μB (109.0000 up, 101.0000 down)
Absolute magnetization: 16.3392 μB (∫|ρ↑−ρ↓|, with the PAW one-centre terms)
E sigma→0 (E₀):  -111174.098557 eV

Our DFT code, spin-polarised r²SCAN+U with U in eV of Ho 3.26 (matched to HSE06), Re 3.29, polymorph S4, seeded moments: nominal charges (some lines and columns)
Crystal: 46 atoms, lattice volume = 342.505 Å³
Starting moments: Σ|m| = 32.3 μB on 10 of 46 sites
SCF iter   1: dr2=3.87e2  M=16.000 μB ∫|m|=19.444 μB
SCF iter   2: dr2=3.32e3  M=9.614 μB ∫|m|=11.299 μB
SCF iter  10: F=-111171.524190 eV  dr2=2.54e0  M=16.000 μB ∫|m|=17.610 μB
SCF iter  19: F=-111174.098564 eV  dr2=1.97e-7  M=16.000 μB ∫|m|=16.401 μB
SCF converged after 19 iterations
Magnetization: 16.0000 μB (113.0000 up, 97.0000 down)
Absolute magnetization: 16.3647 μB (∫|ρ↑−ρ↓|, with the PAW one-centre terms)
E sigma→0 (E₀):  -111174.098564 eV

Our DFT code, spin-polarised r²SCAN+U with U in eV of Ho 3.26 (matched to HSE06), Re 3.29, polymorph S4, seeded moments: last state (some lines and columns)
Crystal: 46 atoms, lattice volume = 342.505 Å³
Starting moments: Σ|m| = 15.76 μB on 4 of 46 sites
SCF iter   1: dr2=3.83e1  M=16.000 μB ∫|m|=16.769 μB
SCF iter   2: dr2=1.46e1  M=16.000 μB ∫|m|=16.510 μB
SCF iter   9: dr2=2.68e-4  M=16.000 μB ∫|m|=16.365 μB
SCF iter  17: F=-111174.098304 eV  dr2=5.65e-7  M=16.000 μB ∫|m|=16.404 μB
SCF converged after 17 iterations
Magnetization: 16.0000 μB (113.0000 up, 97.0000 down)
Absolute magnetization: 16.3678 μB (∫|ρ↑−ρ↓|, with the PAW one-centre terms)
E sigma→0 (E₀):  -111174.098304 eV

Our DFT code, spin-polarised r²SCAN+U with U in eV of Ho 3.27 (matched to HSE06), Re 3.3, polymorph S5, seeded moments: free atoms (some lines and columns)
Crystal: 46 atoms, lattice volume = 341.326 Å³
Starting moments: Σ|m| = 34 μB on 10 of 46 sites
SCF iter   1: F=-110759.376713 eV  dr2=3.95e2  M=15.834 μB ∫|m|=19.446 μB
SCF iter   2: F=-107662.756308 eV  dr2=3.31e3  M=8.972 μB ∫|m|=10.753 μB
SCF iter  18: F=-111164.334773 eV  dr2=9.57e0  M=6.000 μB ∫|m|=16.656 μB
SCF iter  35: F=-111172.650432 eV  dr2=4.65e-6  M=6.000 μB ∫|m|=15.829 μB
SCF converged after 35 iterations
Magnetization: 6.0000 μB (108.0000 up, 102.0000 down)
Absolute magnetization: 15.8313 μB (∫|ρ↑−ρ↓|, with the PAW one-centre terms)
E sigma→0 (E₀):  -111172.649980 eV

Our DFT code, spin-polarised r²SCAN+U with U in eV of Ho 3.27 (matched to HSE06), Re 3.3, polymorph S5, seeded moments: nominal charges (some lines and columns)
Crystal: 46 atoms, lattice volume = 341.326 Å³
Starting moments: Σ|m| = 32.3 μB on 10 of 46 sites
SCF iter   1: dr2=3.65e2  M=16.000 μB ∫|m|=19.173 μB
SCF iter   2: dr2=3.30e3  M=9.162 μB ∫|m|=10.642 μB
SCF iter  25: F=-111173.656190 eV  dr2=7.09e-6  M=16.000 μB ∫|m|=16.419 μB
SCF iter  48: F=-111173.652985 eV  dr2=7.34e-7  M=16.000 μB ∫|m|=16.422 μB
SCF converged after 48 iterations
Magnetization: 16.0000 μB (113.0000 up, 97.0000 down)
Absolute magnetization: 16.3873 μB (∫|ρ↑−ρ↓|, with the PAW one-centre terms)
E sigma→0 (E₀):  -111173.652985 eV

Our DFT code, spin-polarised r²SCAN+U with U in eV of Ho 3.27 (matched to HSE06), Re 3.3, polymorph S5, seeded moments: last state (some lines and columns)
Crystal: 46 atoms, lattice volume = 341.326 Å³
Starting moments: Σ|m| = 15.76 μB on 4 of 46 sites
SCF iter   1: dr2=3.93e1  M=16.000 μB ∫|m|=16.703 μB
SCF iter   2: dr2=1.46e1  M=16.000 μB ∫|m|=16.521 μB
SCF iter   8: dr2=2.59e-3  M=16.000 μB ∫|m|=16.385 μB
SCF iter  15: F=-111173.945438 eV  dr2=2.80e-6  M=16.000 μB ∫|m|=16.412 μB
SCF converged after 15 iterations
Magnetization: 16.0000 μB (113.0000 up, 97.0000 down)
Absolute magnetization: 16.3757 μB (∫|ρ↑−ρ↓|, with the PAW one-centre terms)
E sigma→0 (E₀):  -111173.945438 eV

Our DFT code, spin-polarised r²SCAN+U with U in eV of Ho 3.23 (matched to HSE06), Re 3.27, polymorph S6, seeded moments: free atoms (some lines and columns)
Crystal: 46 atoms, lattice volume = 358.364 Å³
Starting moments: Σ|m| = 34 μB on 10 of 46 sites
SCF iter   1: F=-110820.181440 eV  dr2=3.30e2  M=16.000 μB ∫|m|=20.098 μB
SCF iter   2: F=-107669.289009 eV  dr2=3.30e3  M=9.749 μB ∫|m|=11.395 μB
SCF iter  12: F=-107524.035933 eV  dr2=3.52e3  M=0.159 μB ∫|m|=1.586 μB
SCF iter  23: F=-111174.235770 eV  dr2=2.66e-7  M=8.000 μB ∫|m|=16.389 μB
SCF converged after 23 iterations
Magnetization: 8.0000 μB (109.0000 up, 101.0000 down)
Absolute magnetization: 16.3531 μB (∫|ρ↑−ρ↓|, with the PAW one-centre terms)
E sigma→0 (E₀):  -111174.235770 eV

Our DFT code, spin-polarised r²SCAN+U with U in eV of Ho 3.23 (matched to HSE06), Re 3.27, polymorph S6, seeded moments: nominal charges (some lines and columns)
Crystal: 46 atoms, lattice volume = 358.364 Å³
Starting moments: Σ|m| = 32.3 μB on 10 of 46 sites
SCF iter   1: dr2=2.13e2  M=16.166 μB ∫|m|=20.302 μB
SCF iter   2: dr2=3.10e3  M=9.892 μB ∫|m|=11.649 μB
SCF iter  16: F=-111173.754215 eV  dr2=9.50e-3  M=16.000 μB ∫|m|=16.472 μB
SCF iter  31: F=-111173.756885 eV  dr2=9.38e-7  M=16.000 μB ∫|m|=16.437 μB
SCF converged after 31 iterations
Magnetization: 16.0000 μB (113.0000 up, 97.0000 down)
Absolute magnetization: 16.4056 μB (∫|ρ↑−ρ↓|, with the PAW one-centre terms)
E sigma→0 (E₀):  -111173.756885 eV

Our DFT code, spin-polarised r²SCAN+U with U in eV of Ho 3.23 (matched to HSE06), Re 3.27, polymorph S6, seeded moments: last state (some lines and columns)
Crystal: 46 atoms, lattice volume = 358.364 Å³
Starting moments: Σ|m| = 15.76 μB on 4 of 46 sites
SCF iter   1: dr2=3.05e1  M=16.000 μB ∫|m|=16.832 μB
SCF iter   2: dr2=1.35e1  M=16.000 μB ∫|m|=16.531 μB
SCF iter   9: dr2=4.33e-4  M=16.000 μB ∫|m|=16.389 μB
SCF iter  17: F=-111174.227980 eV  dr2=5.41e-7  M=16.000 μB ∫|m|=16.451 μB
SCF converged after 17 iterations
Magnetization: 16.0000 μB (113.0000 up, 97.0000 down)
Absolute magnetization: 16.4151 μB (∫|ρ↑−ρ↓|, with the PAW one-centre terms)
E sigma→0 (E₀):  -111174.227980 eV

Our DFT code, spin-polarised r²SCAN+U with U in eV of Ho 3.24 (matched to HSE06), Re 3.26, polymorph S7, seeded moments: free atoms (some lines and columns)
Crystal: 46 atoms, lattice volume = 344.377 Å³
Starting moments: Σ|m| = 34 μB on 10 of 46 sites
SCF iter   1: F=-110652.117816 eV  dr2=4.95e2  M=15.540 μB ∫|m|=19.259 μB
SCF iter   2: F=-106404.333235 eV  dr2=4.42e3  M=9.149 μB ∫|m|=10.416 μB
SCF iter  46: F=-111174.065163 eV  dr2=7.10e-3  M=16.000 μB ∫|m|=16.391 μB
SCF iter  90: F=-111174.336182 eV  dr2=2.92e-7  M=16.000 μB ∫|m|=16.411 μB
SCF converged after 90 iterations
Magnetization: 16.0000 μB (113.0000 up, 97.0000 down)
Absolute magnetization: 16.3748 μB (∫|ρ↑−ρ↓|, with the PAW one-centre terms)
E sigma→0 (E₀):  -111174.336182 eV

Our DFT code, spin-polarised r²SCAN+U with U in eV of Ho 3.24 (matched to HSE06), Re 3.26, polymorph S7, seeded moments: nominal charges (some lines and columns)
Crystal: 46 atoms, lattice volume = 344.377 Å³
Starting moments: Σ|m| = 32.3 μB on 10 of 46 sites
SCF iter   1: dr2=3.12e2  M=15.075 μB ∫|m|=18.450 μB
SCF iter   2: dr2=1.71e3  M=16.689 μB ∫|m|=18.904 μB
SCF iter  18: F=-111173.917318 eV  dr2=9.64e-3  M=16.000 μB ∫|m|=16.375 μB
SCF iter  34: F=-111173.921421 eV  dr2=7.34e-6  M=16.000 μB ∫|m|=16.365 μB
SCF converged after 34 iterations
Magnetization: 16.0000 μB (113.0000 up, 97.0000 down)
Absolute magnetization: 16.3333 μB (∫|ρ↑−ρ↓|, with the PAW one-centre terms)
E sigma→0 (E₀):  -111173.921421 eV

Our DFT code, spin-polarised r²SCAN+U with U in eV of Ho 3.24 (matched to HSE06), Re 3.26, polymorph S7, seeded moments: last state (some lines and columns)
Crystal: 46 atoms, lattice volume = 344.377 Å³
Starting moments: Σ|m| = 15.76 μB on 4 of 46 sites
SCF iter   1: dr2=4.10e1  M=16.000 μB ∫|m|=16.759 μB
SCF iter   2: dr2=1.54e1  M=16.000 μB ∫|m|=16.519 μB
SCF iter   9: dr2=2.94e-4  M=16.000 μB ∫|m|=16.376 μB
SCF iter  17: F=-111174.360024 eV  dr2=5.59e-7  M=16.000 μB ∫|m|=16.409 μB
SCF converged after 17 iterations
Magnetization: 16.0000 μB (113.0000 up, 97.0000 down)
Absolute magnetization: 16.3722 μB (∫|ρ↑−ρ↓|, with the PAW one-centre terms)
E sigma→0 (E₀):  -111174.360024 eV

Our DFT code, spin-polarised r²SCAN+U with U in eV of Ho 3.34 (matched to HSE06), Re 4.0 (a trial value), polymorph S70, seeded moments: free atoms (some lines and columns)
Crystal: 46 atoms, lattice volume = 336.098 Å³
Starting moments: Σ|m| = 34 μB on 10 of 46 sites
SCF iter   1: F=-110623.620002 eV  dr2=5.17e2  M=15.733 μB ∫|m|=19.637 μB
SCF iter   2: F=-105729.893600 eV  dr2=5.08e3  M=9.866 μB ∫|m|=11.171 μB
SCF iter  25: F=-110533.841746 eV  dr2=5.82e2  M=2.972 μB ∫|m|=3.332 μB
SCF iter  49: F=-111169.049517 eV  dr2=1.96e-8  M=1.333 μB ∫|m|=17.832 μB
SCF converged after 49 iterations
Magnetization: 1.3333 μB (105.6667 up, 104.3333 down)
Absolute magnetization: 17.7976 μB (∫|ρ↑−ρ↓|, with the PAW one-centre terms)
E sigma→0 (E₀):  -111169.049517 eV

Our DFT code, spin-polarised r²SCAN+U with U in eV of Ho 3.34 (matched to HSE06), Re 4.0 (a trial value), polymorph S70, seeded moments: nominal charges (some lines and columns)
Crystal: 46 atoms, lattice volume = 336.098 Å³
Starting moments: Σ|m| = 32.3 μB on 10 of 46 sites
SCF iter   1: dr2=3.15e2  M=17.039 μB ∫|m|=19.989 μB
SCF iter   2: dr2=2.16e3  M=17.465 μB ∫|m|=19.872 μB
SCF iter  30: F=-111168.764572 eV  dr2=7.41e-3  M=17.333 μB ∫|m|=17.920 μB
SCF iter  59: F=-111168.762450 eV  dr2=1.08e-6  M=17.333 μB ∫|m|=17.848 μB
SCF converged after 59 iterations
Magnetization: 17.3333 μB (113.6667 up, 96.3333 down)
Absolute magnetization: 17.8160 μB (∫|ρ↑−ρ↓|, with the PAW one-centre terms)
E sigma→0 (E₀):  -111168.762450 eV

Our DFT code, spin-polarised r²SCAN+U with U in eV of Ho 3.34 (matched to HSE06), Re 4.0 (a trial value), polymorph S70, seeded moments: last state (some lines and columns)
Crystal: 46 atoms, lattice volume = 336.098 Å³
Starting moments: Σ|m| = 16.54 μB on 7 of 46 sites
SCF iter   1: dr2=4.10e1  M=15.882 μB ∫|m|=16.725 μB
SCF iter   2: dr2=1.58e1  M=16.125 μB ∫|m|=16.897 μB
SCF iter  11: F=-111169.442341 eV  dr2=6.43e-3  M=16.667 μB ∫|m|=17.368 μB
SCF iter  21: F=-111169.449944 eV  dr2=6.02e-6  M=16.667 μB ∫|m|=17.394 μB
SCF converged after 21 iterations
Magnetization: 16.6667 μB (113.3333 up, 96.6667 down)
Absolute magnetization: 17.3657 μB (∫|ρ↑−ρ↓|, with the PAW one-centre terms)
E sigma→0 (E₀):  -111169.449944 eV

Our DFT code, spin-polarised r²SCAN+U with U in eV of Ho 3.37 (matched to HSE06), Re 3.25, polymorph S9, seeded moments: free atoms (some lines and columns)
Crystal: 46 atoms, lattice volume = 355.555 Å³
Starting moments: Σ|m| = 34 μB on 10 of 46 sites
SCF iter   1: F=-110879.214233 eV  dr2=2.81e2  M=16.000 μB ∫|m|=19.912 μB
SCF iter   2: F=-107993.484305 eV  dr2=2.95e3  M=10.095 μB ∫|m|=11.755 μB
SCF iter  12: F=-110965.603598 eV  dr2=1.75e2  M=16.000 μB ∫|m|=17.318 μB
SCF iter  23: F=-111174.216527 eV  dr2=1.23e-8  M=16.000 μB ∫|m|=16.451 μB
SCF converged after 23 iterations
Magnetization: 16.0000 μB (113.0000 up, 97.0000 down)
Absolute magnetization: 16.4143 μB (∫|ρ↑−ρ↓|, with the PAW one-centre terms)
E sigma→0 (E₀):  -111174.216527 eV

Our DFT code, spin-polarised r²SCAN+U with U in eV of Ho 3.37 (matched to HSE06), Re 3.25, polymorph S9, seeded moments: nominal charges (some lines and columns)
Crystal: 46 atoms, lattice volume = 355.555 Å³
Starting moments: Σ|m| = 32.3 μB on 10 of 46 sites
SCF iter   1: dr2=2.10e2  M=16.000 μB ∫|m|=19.705 μB
SCF iter   2: dr2=1.68e3  M=19.107 μB ∫|m|=20.985 μB
SCF iter  25: F=-111173.217947 eV  dr2=1.66e-6  M=18.000 μB ∫|m|=18.611 μB
SCF iter  48: F=-111173.215347 eV  dr2=3.64e-7  M=18.000 μB ∫|m|=18.611 μB
SCF converged after 48 iterations
Magnetization: 18.0000 μB (114.0000 up, 96.0000 down)
Absolute magnetization: 18.5918 μB (∫|ρ↑−ρ↓|, with the PAW one-centre terms)
E sigma→0 (E₀):  -111173.215347 eV

Our DFT code, spin-polarised r²SCAN+U with U in eV of Ho 3.37 (matched to HSE06), Re 3.25, polymorph S9, seeded moments: last state (some lines and columns)
Crystal: 46 atoms, lattice volume = 355.555 Å³
Starting moments: Σ|m| = 15.76 μB on 4 of 46 sites
SCF iter   1: dr2=3.44e1  M=16.000 μB ∫|m|=16.858 μB
SCF iter   2: dr2=1.42e1  M=16.000 μB ∫|m|=16.555 μB
SCF iter  10: F=-111174.210043 eV  dr2=1.49e-4  M=16.000 μB ∫|m|=16.406 μB
SCF iter  18: F=-111174.216461 eV  dr2=4.09e-7  M=16.000 μB ∫|m|=16.450 μB
SCF converged after 18 iterations
Magnetization: 16.0000 μB (113.0000 up, 97.0000 down)
Absolute magnetization: 16.4141 μB (∫|ρ↑−ρ↓|, with the PAW one-centre terms)
E sigma→0 (E₀):  -111174.216461 eV
